# A search for the full decomposition for F1-1: NaCuAgAuO2

Its self-consistent runs, the preliminary ones and those for corrections included. Energies and band edges depend on the cutoff and k-points, and different programs and functionals share no zero
| Program | Functional | Cutoff (eV) | Cell | Å³/atom | k-points | Energy (eV) | Pressure (GPa) | Largest force (eV/Å) |
| --- | --- | --- | --- | --- | --- | --- | --- | --- |
| VASP | r2scan+rvv10 (spin) | 500 | Ag1Au1 | 17.604 | 24 | −68.32530 |  | 0.0000 |
| VASP | r2scan+rvv10 | 600 | Ag1Au1 | 17.096 | 60 | −68.33997 | −0.060 | 0.0000 |
| VASP | r2scan+rvv10 (spin) | 500 | Ag1Au1 | 17.096 | 120 | −68.32110 |  | 0.0000 |
| VASP | r2scan+rvv10 | 500 | Ag1Au1 | 17.096 | 120 | −68.32110 |  | 0.0000 |
| VASP | r2scan+rvv10 | 600 | Ag1Au1 | 17.096 | 275 | −68.34628 | −0.111 | 0.0000 |
| VASP | r2scan+rvv10 (spin) | 500 | Na1Cu1O2 | 11.529 | 36 | −30.13294 |  | 0.0152 |
| VASP | r2scan+rvv10 | 600 | Na1Cu1O2 | 11.053 | 36 | −30.13879 | −0.179 | 0.0189 |
| VASP | r2scan+rvv10 | 600 | Na1Cu1O2 | 11.053 | 164 | −30.13879 | −0.041 | 0.0183 |
| VASP | r2scan+rvv10 | 600 | Na1Cu1O2 | 11.053 | 134 | −30.13877 | −0.040 | 0.0180 |
| VASP | r2scan+rvv10 (spin) | 500 | Na2Ag2Au2 | 20.322 | 13 | −144.26220 |  | 0.0003 |
| VASP | r2scan+rvv10 | 600 | Na2Ag2Au2 | 20.056 | 18 | −144.29762 | 0.020 | 0.0008 |
| VASP | r2scan+rvv10 (spin) | 500 | Na2Ag2Au2 | 20.056 | 38 | −144.20427 |  | 0.0429 |
| VASP | r2scan+rvv10 | 500 | Na2Ag2Au2 | 20.056 | 38 | −144.20427 |  | 0.0429 |
| VASP | r2scan+rvv10 | 600 | Na2Ag2Au2 | 20.056 | 72 | −144.26105 | 0.049 | 0.0241 |
| VASP | r2scan+rvv10 | 600 | Na2Ag2Au2 | 19.964 | 72 | −144.29778 | 0.027 | 0.0045 |
| VASP | r2scan+rvv10 (spin) | 500 | Na2Ag1Au3 | 20.298 | 17 | −175.29854 |  | 0.0309 |
| VASP | r2scan+rvv10 | 600 | Na2Ag1Au3 | 20.010 | 24 | −175.38490 | 0.001 | 0.0023 |
| VASP | r2scan+rvv10 (spin) | 500 | Na2Ag1Au3 | 20.010 | 57 | −175.27934 |  | 0.0372 |
| VASP | r2scan+rvv10 | 500 | Na2Ag1Au3 | 20.010 | 57 | −175.27934 |  | 0.0372 |
| VASP | r2scan+rvv10 | 600 | Na2Ag1Au3 | 20.010 | 114 | −175.32084 | 0.069 | 0.0373 |
| VASP | r2scan+rvv10 | 600 | Na2Ag1Au3 | 19.870 | 114 | −175.38114 | 0.031 | 0.0017 |
| VASP | r2scan+rvv10 (spin) | 500 | Na2Ag3Au1 | 20.334 | 17 | −113.03326 |  | 0.0055 |
| VASP | r2scan+rvv10 | 600 | Na2Ag3Au1 | 20.198 | 24 | −113.11792 | 0.070 | 0.0019 |
| VASP | r2scan+rvv10 (spin) | 500 | Na2Ag3Au1 | 20.198 | 57 | −113.01487 |  | 0.0187 |
| VASP | r2scan+rvv10 | 500 | Na2Ag3Au1 | 20.198 | 57 | −113.01487 |  | 0.0189 |
| VASP | r2scan+rvv10 | 600 | Na2Ag3Au1 | 20.198 | 116 | −113.07919 | 0.027 | 0.0131 |
| VASP | r2scan+rvv10 | 600 | Na2Ag3Au1 | 20.094 | 116 | −113.12417 | 0.028 | 0.0060 |
| VASP | r2scan+rvv10 (spin) | 500 | Au4Na6 | 23.140 | 9 | −220.07148 |  | 0.0441 |
| VASP | r2scan+rvv10 | 600 | Au4Na6 | 22.083 | 14 | −220.34220 | 0.028 | 0.0109 |
| VASP | r2scan+rvv10 (spin) | 500 | Au4Na6 | 22.083 | 44 | −220.26175 |  | 0.0358 |
| VASP | r2scan+rvv10 | 500 | Au4Na6 | 22.083 | 44 | −220.26175 |  | 0.0373 |
| VASP | r2scan+rvv10 | 600 | Au4Na6 | 22.083 | 67 | −220.30772 | 0.058 | 0.0346 |
| VASP | r2scan+rvv10 (spin) | 500 | Na2Cu1Au3 | 18.651 | 10 | −167.17685 |  | 0.0190 |
| VASP | r2scan+rvv10 | 600 | Na2Cu1Au3 | 18.374 | 13 | −167.09775 | −0.039 | 0.0022 |
| VASP | r2scan+rvv10 (spin) | 500 | Na2Cu1Au3 | 18.374 | 32 | −167.13401 |  | 0.0235 |
| VASP | r2scan+rvv10 | 500 | Na2Cu1Au3 | 18.374 | 32 | −167.13401 |  | 0.0232 |
| VASP | r2scan+rvv10 | 600 | Na2Cu1Au3 | 18.374 | 58 | −167.09912 | −0.262 | 0.0082 |
| VASP | r2scan+rvv10 | 600 | Na2Cu1Au3 | 18.346 | 58 | −167.10797 | −0.008 | 0.0028 |
| VASP | r2scan+rvv10 (spin) | 500 | Na6Au6 | 21.493 | 8 | −320.07813 |  | 0.0501 |
| VASP | r2scan+rvv10 | 600 | Na6Au6 | 21.097 | 8 | −320.19209 | 0.029 | 0.0020 |
| VASP | r2scan+rvv10 (spin) | 500 | Na6Au6 | 21.097 | 21 | −320.04355 |  | 0.1091 |
| VASP | r2scan+rvv10 | 500 | Na6Au6 | 21.097 | 21 | −320.04356 |  | 0.1082 |
| VASP | r2scan+rvv10 | 600 | Na6Au6 | 21.097 | 30 | −319.90344 | 0.639 | 0.1056 |
| VASP | r2scan+rvv10 | 600 | Na6Au6 | 20.771 | 30 | −320.07095 | −0.005 | 0.0027 |

Further known sources of error: the choice of spin order or orbital filling.
